# More states and competing phases in DFT: Na4SrTe2F2

DFT here is VASP in r²SCAN+rVV10.

NaF, as DFT relaxed it:
Fm-3m; a 4.555, b 4.555, c 4.555, α 90.0, β 90.0, γ 90.0
Na 4a 0.000 0.000 0.000
F 4b 0.500 0.000 0.000
Na has 6 F at 2.28 Å.

The relaxation of NaF on the coarser k-mesh, printed by the script:
step  energy/eV  volume/Å³  force/(eV/Å)  pressure/GPa  cycles
   1  -12.08135     24.774             0        -2.344       9
   2  -12.08741     24.282             0        -1.386      10
   3   -12.0907     23.555             0         0.285      10
   4  -12.09071     23.632             0         0.084      18

VASP's OSZICAR for NaF, on the final 9×9×9 k-mesh:
       N       E                     dE             d eps       ncg     rms          rms(c)
DAV:   1    -0.120941540477E+02   -0.12094E+02   -0.26534E-01  2976   0.308E+00    0.289E-01
DAV:   2    -0.120916331489E+02    0.25209E-02   -0.72947E-03  2736   0.716E-01    0.126E-01
DAV:   3    -0.120910281375E+02    0.60501E-03   -0.88004E-04  3024   0.324E-01    0.437E-02
DAV:   4    -0.120908404720E+02    0.18767E-03   -0.11270E-04  2720   0.104E-01    0.104E-02
DAV:   5    -0.120907460086E+02    0.94463E-04   -0.17685E-05  2976   0.418E-02    0.284E-03
DAV:   6    -0.120907311544E+02    0.14854E-04   -0.19616E-06  2832   0.106E-02    0.167E-03
DAV:   7    -0.120907279452E+02    0.32092E-05   -0.16624E-07  2832   0.310E-03    0.150E-04
DAV:   8    -0.120907285882E+02   -0.64298E-06   -0.28248E-09  1728   0.507E-04    0.450E-05
DAV:   9    -0.120907285281E+02    0.60046E-07   -0.77669E-10  1440   0.274E-04
   1 F= -.12090729E+02 E0= -.12090729E+02  d E =-.175823E-14

SrF2, as DFT relaxed it:
Fm-3m; a 5.764, b 5.764, c 5.764, α 90.0, β 90.0, γ 90.0
Sr 4a 0.000 0.000 0.000
F 8c 0.250 0.250 0.750
Sr has 8 F at 2.50 Å.

The relaxation of SrF2 on the coarser k-mesh, printed by the script:
step  energy/eV  volume/Å³  force/(eV/Å)  pressure/GPa  cycles
   1  -38.00728     48.852             0        -1.461       7
   2  -38.01174     47.881             0        -0.014      10

VASP's OSZICAR for SrF2, on the final 7×7×7 k-mesh:
       N       E                     dE             d eps       ncg     rms          rms(c)
DAV:   1    -0.380166466031E+02   -0.38017E+02   -0.39152E-01  1280   0.457E+00    0.813E+00
DAV:   2    -0.380125246874E+02    0.41219E-02   -0.15945E-02  1968   0.120E+00    0.463E+00
DAV:   3    -0.380125362579E+02   -0.11570E-04   -0.47143E-03  1280   0.352E-01    0.443E-01
DAV:   4    -0.380124560120E+02    0.80246E-04   -0.42350E-04  1728   0.168E-01    0.295E-01
DAV:   5    -0.380124707223E+02   -0.14710E-04   -0.31197E-05  1616   0.370E-02    0.129E-01
DAV:   6    -0.380124706762E+02    0.46125E-07   -0.71679E-06  1792   0.137E-02
   1 F= -.38012471E+02 E0= -.38012471E+02  d E =-.384841E-11

Na, as DFT relaxed it:
Im-3m; a 4.205, b 4.205, c 4.205, α 90.0, β 90.0, γ 90.0
Na 2a 0.000 0.000 0.000
Na has 14 neighbours at 3.64–4.20 Å.

The relaxation of Na on the coarser k-mesh, printed by the script:
step  energy/eV  volume/Å³  force/(eV/Å)  pressure/GPa  cycles
   1   -3.27931     37.258             0             0       9
   2   -3.27873     38.008             0        -0.197       9
   3   -3.27932     37.168             0         0.025       9

VASP's OSZICAR for Na, on the final 11×11×11 k-mesh:
       N       E                     dE             d eps       ncg     rms          rms(c)
DAV:   1    -0.328588613707E+01   -0.32859E+01   -0.24271E-01  4368   0.161E+00    0.312E-01
DAV:   2    -0.328300838520E+01    0.28778E-02   -0.80224E-03  4288   0.488E-01    0.134E-01
DAV:   3    -0.328247745772E+01    0.53093E-03   -0.20622E-03  4640   0.264E-01    0.180E-02
DAV:   4    -0.328225584807E+01    0.22161E-03   -0.58139E-05  4448   0.271E-02    0.248E-03
DAV:   5    -0.328220893365E+01    0.46914E-04   -0.11416E-06  4640   0.356E-03    0.113E-03
DAV:   6    -0.328220675525E+01    0.21784E-05   -0.56224E-08  4192   0.129E-03    0.141E-04
DAV:   7    -0.328220794575E+01   -0.11905E-05   -0.34962E-09  2816   0.321E-04    0.566E-05
DAV:   8    -0.328220942079E+01   -0.14750E-05   -0.33417E-10  2048   0.888E-05    0.324E-06
DAV:   9    -0.328220940522E+01    0.15571E-07   -0.34455E-11  1936   0.296E-05
   1 F= -.32822094E+01 E0= -.32813664E+01  d E =-.168593E-02

Na3TeF, as DFT relaxed it:
Pm-3m; a 4.632, b 4.632, c 4.632, α 90.0, β 90.0, γ 90.0
Na 3d 0.000 0.500 0.000
Te 1b 0.500 0.500 0.500
F 1a 0.000 0.000 0.000
Na has 6 Te/F at 2.32–3.28 Å.

The relaxation of Na3TeF on the coarser k-mesh, printed by the script:
step  energy/eV  volume/Å³  force/(eV/Å)  pressure/GPa  cycles
   1  -47.28459    100.477             0        -0.299      10
   2  -47.28487      98.48             0         0.412      12
   3  -47.28572     99.414             0         0.069      13

VASP's OSZICAR for Na3TeF, on the final 5×5×5 k-mesh:
       N       E                     dE             d eps       ncg     rms          rms(c)
DAV:   1    -0.473030623700E+02   -0.47303E+02   -0.67093E-01   728   0.670E+00    0.128E+00
DAV:   2    -0.472987272653E+02    0.43351E-02   -0.52449E-02   880   0.252E+00    0.128E+00
DAV:   3    -0.472974994188E+02    0.12278E-02   -0.32311E-03   960   0.695E-01    0.665E-01
DAV:   4    -0.472966014140E+02    0.89800E-03   -0.56838E-04   920   0.361E-01    0.130E-01
DAV:   5    -0.472962681169E+02    0.33330E-03   -0.10654E-04   936   0.885E-02    0.174E-02
DAV:   6    -0.472961473988E+02    0.12072E-03   -0.18435E-05   952   0.548E-02    0.172E-02
DAV:   7    -0.472961296297E+02    0.17769E-04   -0.35684E-06   736   0.209E-02    0.830E-03
DAV:   8    -0.472961200078E+02    0.96219E-05   -0.36680E-07   544   0.609E-03    0.310E-03
DAV:   9    -0.472961231688E+02   -0.31610E-05   -0.92856E-08   504   0.265E-03    0.563E-04
DAV:  10    -0.472961232476E+02   -0.78825E-07   -0.30279E-08   488   0.256E-03
   1 F= -.47296123E+02 E0= -.47296123E+02  d E =-.236603E-19
